# Thermal conductivity of the lattice: BaSrHgPbO4, polymorph S6

The nominal charges in BaSrHgPbO4 are Ba +2, Sr +2, Hg +2, Pb +2 and O -2.

Thermal conductivity of the lattice of polymorph S6, from three-phonon and isotope scattering in the learned potential (phono3py, relaxation times, with the terms between branches)
| T (K) | Mean over directions (W/(m K)) | Share from coherence between branches |
| --- | --- | --- |
| 100 | 4.14 | 3% |
| 200 | 2.06 | 14% |
| 300 | 1.52 | 23% |
| 600 | 0.983 | 40% |
| 900 | 0.797 | 51% |

At 300 K, in W/(m K)
| Mean | Error bar | Along a | Along b | Along c | Mean with 30 nm grains |
| --- | --- | --- | --- | --- | --- |
| 1.5 | ±0.8 | 1.41 | 1.78 | 1.56 | 0.949 |

Sources of the error bar of S6, added in quadrature
| Source | Arithmetic | Change (W/(m K)) |
| --- | --- | --- |
| Mesh, carried on to an endless one | (1.517 − 1.266)/(∛(54/24) − 1) | 0.809 |
| Range of the constants | 1.198 − 1.266 | −0.068 |

Diffusivity κ/C and effusivity √(κC) of S6, from the mean conductivity and the harmonic heat capacity
| T (K) | κ (W/(m K)) | C (MJ/(m³ K)) | Diffusivity (mm²/s) | Effusivity (W √s/(m² K)) |
| --- | --- | --- | --- | --- |
| 100 | 4.14 | 1.11 | 3.72 | 2150 |
| 300 | 1.52 | 1.84 | 0.826 | 1670 |
| 600 | 0.983 | 2.02 | 0.486 | 1410 |

The modes of S6 at 300 K, with medians weighted by the heat carried as particles
| Median frequency (THz) | Speed (km/s) | Lifetime (ps) | Mean free path (nm) |
| --- | --- | --- | --- |
| 0.8 | 1.52 | 23 | 39 |

Anharmonicity of S6
| T (K) | Width ÷ frequency, capped at 100%, mean by heat capacity | Heat capacity in overdamped modes | Anharmonic share of the rms force |
| --- | --- | --- | --- |
| 100 | 0.6% | 0.0% | 17% |
| 300 | 2.3% | 0.0% | 25% |
| 600 | 4.6% | 0.0% | 33% |

Limits and warnings
The bar is the mean's alone, and covers the mesh and the range of the third-order constants, but those constants weren't tested against DFT for S6. It doesn't cover the harmonic supercell's size, four-phonon scattering, the shift of frequencies with temperature or defects, which may matter more.
In S6 a coarser mesh changes the value at 300 K by −17%, so it isn't converged to better than that.
No separate long-range electric term is added to the phonons, so the splitting of longitudinal from transverse optical modes is missing at Γ and rough near it.
The values are for a perfect crystal, and assume that the phase survives at each temperature.

Wall time and hardware
The test of anharmonicity, the third-order constants and phono3py's three runs, in the learned potential, for S6 (64 atoms in the cell): 1,717 s on one H100 and 20 CPU cores, both shared with up to five other calculations.


